# A search under pressure: HfMo3F22

DFT here is VASP in r²SCAN+rVV10.

P3 at 10 GPa, as DFT relaxed it:
P1; a 4.381, b 5.020, c 12.673, α 99.8, β 94.9, γ 106.6
Hf 0.850 0.311 0.116
Mo 0.384 0.019 0.319
Mo 0.602 0.468 0.602
Mo 0.703 0.876 0.864
F 0.747 0.680 0.503
F 0.504 0.643 0.948
F 0.267 0.153 0.595
F 0.024 0.571 0.032
F 0.004 0.695 0.855
F 0.279 0.635 0.591
F 0.476 0.441 0.136
F 0.697 0.852 0.332
F 0.089 0.123 0.224
F 0.245 0.285 0.406
F 0.442 0.994 0.776
F 0.014 0.197 0.859
F 0.856 0.340 0.686
F 0.102 0.656 0.239
F 0.847 0.828 0.691
F 0.454 0.516 0.760
F 0.511 0.964 0.168
F 0.983 0.015 0.018
F 0.720 0.208 0.497
F 0.536 0.132 0.964
F 0.709 0.344 0.318
F 0.233 0.821 0.420
Hf has 7 F at 1.86–2.18 Å; Mo has 7 F at 1.80–2.15 Å.

VASP's OSZICAR for P3 at 10 GPa, and the stress from its OUTCAR, to which the script adds a correction for the finite basis (the Pulay stress):
       N       E                     dE             d eps       ncg     rms          rms(c)
DAV:   1    -0.263451407816E+03   -0.26345E+03   -0.48269E+00 11705   0.181E+01    0.305E+01
DAV:   2    -0.263086786060E+03    0.36462E+00   -0.85688E-01 14240   0.111E+01    0.231E+01
DAV:   3    -0.263467020015E+03   -0.38023E+00   -0.93310E-01 13212   0.126E+01    0.515E+00
DAV:   4    -0.263022339035E+03    0.44468E+00   -0.38104E-01 13480   0.895E+00    0.228E+00
DAV:   5    -0.263034596758E+03   -0.12258E-01   -0.99074E-02 12817   0.181E+00    0.109E+00
DAV:   6    -0.263034635071E+03   -0.38312E-04   -0.24096E-03 13760   0.433E-01    0.966E-01
DAV:   7    -0.263034648794E+03   -0.13723E-04   -0.92031E-05 11872   0.563E-02    0.101E+00
DAV:   8    -0.263034257302E+03    0.39149E-03   -0.75549E-04 13440   0.441E-01    0.499E-01
DAV:   9    -0.263034199810E+03    0.57492E-04   -0.34692E-04 12816   0.146E-01    0.227E-01
DAV:  10    -0.263034216079E+03   -0.16269E-04   -0.46593E-05  9632   0.645E-02    0.127E-01
DAV:  11    -0.263034238173E+03   -0.22094E-04   -0.17110E-05  6800   0.476E-02    0.754E-02
DAV:  12    -0.263034254781E+03   -0.16608E-04   -0.41872E-05  9096   0.442E-02    0.395E-02
DAV:  13    -0.263034257260E+03   -0.24794E-05   -0.60413E-06  5120   0.219E-02
   1 F= -.26303426E+03 E0= -.26303426E+03  d E =-.274946E-46
  in kB      95.70799    95.83779    95.70869    -0.05376     0.00709    -0.40159
  external pressure =       95.75 kB  Pullay stress =        0.00 kB

P5 at 10 GPa, as DFT relaxed it:
P1; a 4.445, b 7.474, c 9.026, α 65.9, β 78.0, γ 90.0
Hf 0.932 0.025 0.011
Mo 0.546 0.625 0.014
Mo 0.567 0.338 0.614
Mo 0.240 0.947 0.409
F 0.280 0.856 0.625
F 0.730 0.557 0.848
F 0.863 0.512 0.602
F 0.849 0.853 0.533
F 0.263 0.346 0.504
F 0.246 0.526 0.203
F 0.540 0.044 0.170
F 0.080 0.177 0.313
F 0.738 0.722 0.147
F 0.752 0.119 0.625
F 0.410 0.724 0.409
F 0.686 0.213 0.852
F 0.819 0.857 0.866
F 0.715 0.407 0.130
F 0.769 0.438 0.396
F 0.544 0.116 0.396
F 0.321 0.469 0.715
F 0.223 0.621 0.921
F 0.018 0.888 0.259
F 0.324 0.867 0.012
F 0.230 0.123 0.773
F 0.136 0.242 0.016
Hf has 8 F at 1.88–2.27 Å; Mo has 7 F at 1.80–2.14 Å.

VASP's OSZICAR for P5 at 10 GPa, and the stress from its OUTCAR, to which the script adds a correction for the finite basis (the Pulay stress):
       N       E                     dE             d eps       ncg     rms          rms(c)
DAV:   1    -0.263725847523E+03   -0.26373E+03   -0.46658E+00 11482   0.174E+01    0.300E+01
DAV:   2    -0.263300896136E+03    0.42495E+00   -0.97996E-01 13964   0.121E+01    0.226E+01
DAV:   3    -0.263477694001E+03   -0.17680E+00   -0.58471E-01 12423   0.109E+01    0.746E+00
DAV:   4    -0.263237038037E+03    0.24066E+00   -0.18993E-01 12748   0.675E+00    0.204E+00
DAV:   5    -0.263242991573E+03   -0.59535E-02   -0.56874E-02 12388   0.146E+00    0.106E+00
DAV:   6    -0.263243107839E+03   -0.11627E-03   -0.19691E-03 13164   0.365E-01    0.961E-01
DAV:   7    -0.263242991127E+03    0.11671E-03   -0.23643E-04 12564   0.212E-01    0.427E-01
DAV:   8    -0.263242866771E+03    0.12436E-03   -0.45830E-04 13556   0.282E-01    0.221E-01
DAV:   9    -0.263242894775E+03   -0.28004E-04   -0.10869E-04 11828   0.105E-01    0.134E-01
DAV:  10    -0.263242907697E+03   -0.12922E-04   -0.20777E-05  6028   0.692E-02    0.887E-02
DAV:  11    -0.263242920439E+03   -0.12742E-04   -0.40671E-05  8580   0.324E-02    0.114E-02
DAV:  12    -0.263242919785E+03    0.65480E-06   -0.21759E-06  4836   0.267E-02
   1 F= -.26324292E+03 E0= -.26324292E+03  d E =-.465689E-59
  in kB      95.07514    95.00710    95.12331     0.06331    -0.01561     0.05022
  external pressure =       95.07 kB  Pullay stress =        0.00 kB

S1655 at 10 GPa, as DFT relaxed it:
P1; a 4.405, b 4.789, c 14.319, α 89.4, β 85.7, γ 65.3
Hf 0.110 0.189 0.399
Mo 0.382 0.317 0.911
Mo 0.825 0.576 0.646
Mo 0.723 0.692 0.182
F 0.789 0.257 0.709
F 0.341 0.935 0.496
F 0.656 0.204 0.392
F 0.337 0.005 0.974
F 0.774 0.400 0.536
F 0.453 0.470 0.018
F 0.907 0.716 0.754
F 0.830 0.085 0.889
F 0.909 0.889 0.248
F 0.324 0.951 0.148
F 0.427 0.626 0.844
F 0.378 0.800 0.668
F 0.967 0.393 0.097
F 0.058 0.603 0.417
F 0.839 0.903 0.087
F 0.272 0.346 0.620
F 0.935 0.558 0.930
F 0.006 0.369 0.265
F 0.310 0.171 0.801
F 0.850 0.884 0.578
F 0.496 0.440 0.197
F 0.438 0.836 0.311
Hf has 5 F at 1.89–2.11 Å; Mo has 6 or 7 F at 1.78–2.11 Å.

VASP's OSZICAR for S1655 at 10 GPa, and the stress from its OUTCAR, to which the script adds a correction for the finite basis (the Pulay stress):
       N       E                     dE             d eps       ncg     rms          rms(c)
DAV:   1    -0.263626234713E+03   -0.26363E+03   -0.45340E+00 11549   0.179E+01    0.308E+01
DAV:   2    -0.263369505793E+03    0.25673E+00   -0.67920E-01 13624   0.102E+01    0.233E+01
DAV:   3    -0.263782934044E+03   -0.41343E+00   -0.89505E-01 13325   0.114E+01    0.465E+00
DAV:   4    -0.263318932432E+03    0.46400E+00   -0.42319E-01 13168   0.852E+00    0.227E+00
DAV:   5    -0.263331469150E+03   -0.12537E-01   -0.82459E-02 12760   0.162E+00    0.102E+00
DAV:   6    -0.263331367289E+03    0.10186E-03   -0.17242E-03 13696   0.374E-01    0.850E-01
DAV:   7    -0.263331352106E+03    0.15183E-04   -0.70579E-05 11816   0.509E-02    0.748E-01
DAV:   8    -0.263331170992E+03    0.18111E-03   -0.43779E-04 13632   0.262E-01    0.263E-01
DAV:   9    -0.263331187534E+03   -0.16541E-04   -0.12324E-04 12008   0.746E-02    0.145E-01
DAV:  10    -0.263331189399E+03   -0.18654E-05   -0.26871E-06  5472   0.201E-02
   1 F= -.26333119E+03 E0= -.26333119E+03  d E =-.481707E-12
  in kB      93.45358    93.88087    94.29583    -0.00129    -0.07692    -0.19387
  external pressure =       93.88 kB  Pullay stress =        0.00 kB

MoF6 at 10 GPa, as DFT relaxed it:
R-3; a 4.511, b 4.511, c 12.560, α 90.0, β 90.0, γ 120.0
Mo 3a 0.000 0.000 0.000
F 18f 0.666 0.004 0.250
Mo has 6 F at 1.82 Å.

VASP's OSZICAR for MoF6 at 10 GPa, and the stress from its OUTCAR, to which the script adds a correction for the finite basis (the Pulay stress):
       N       E                     dE             d eps       ncg     rms          rms(c)
DAV:   1    -0.621954858496E+02   -0.62195E+02   -0.10341E+00 14116   0.148E+01    0.308E+00
DAV:   2    -0.620493770474E+02    0.14611E+00   -0.43832E-01 18448   0.126E+01    0.130E+00
DAV:   3    -0.620191694115E+02    0.30208E-01   -0.47022E-02 17796   0.408E+00    0.537E-01
DAV:   4    -0.620199620999E+02   -0.79269E-03   -0.45851E-03 15040   0.594E-01    0.135E-01
DAV:   5    -0.620200485585E+02   -0.86459E-04   -0.42060E-04 17348   0.178E-01    0.451E-02
DAV:   6    -0.620200506174E+02   -0.20588E-05   -0.16534E-05 16776   0.524E-02
   1 F= -.62020051E+02 E0= -.62020051E+02  d E =-.240683E-32
  in kB      94.36249    94.36249    94.35645    -0.00000    -0.00000    -0.00000
  external pressure =       94.36 kB  Pullay stress =        0.00 kB

HfF4 at 10 GPa, as DFT relaxed it:
P21/c; a 5.326, b 5.541, c 7.580, α 90.0, β 111.0, γ 90.0
Hf 4e 0.287 0.311 0.328
F 4e 0.649 0.340 0.544
F 4e 0.472 0.521 0.184
F 4e 0.952 0.507 0.199
F 4e 0.151 0.301 0.545
Hf has 8 F at 2.02–2.14 Å.

VASP's OSZICAR for HfF4 at 10 GPa, and the stress from its OUTCAR, to which the script adds a correction for the finite basis (the Pulay stress):
       N       E                     dE             d eps       ncg     rms          rms(c)
DAV:   1    -0.317346432942E+03   -0.31735E+03   -0.67727E+00  8935   0.145E+01    0.734E+01
DAV:   2    -0.317153656288E+03    0.19278E+00   -0.50291E-01 10372   0.612E+00    0.491E+01
DAV:   3    -0.317152599111E+03    0.10572E-02   -0.20259E-01  9924   0.213E+00    0.647E+00
DAV:   4    -0.317138892961E+03    0.13706E-01   -0.49152E-02 10148   0.176E+00    0.399E-01
DAV:   5    -0.317138703230E+03    0.18973E-03   -0.40142E-03 10332   0.442E-01    0.695E-01
DAV:   6    -0.317138645623E+03    0.57607E-04   -0.22465E-04 10844   0.128E-01    0.257E-01
DAV:   7    -0.317138614076E+03    0.31547E-04   -0.68924E-06  5668   0.267E-02    0.262E-01
DAV:   8    -0.317138626738E+03   -0.12662E-04   -0.39358E-06  4372   0.286E-02    0.153E-01
DAV:   9    -0.317138619714E+03    0.70237E-05   -0.13392E-06  4332   0.108E-02    0.457E-03
DAV:  10    -0.317138620925E+03   -0.12107E-05   -0.55674E-07  4308   0.106E-02
   1 F= -.31713862E+03 E0= -.31713862E+03  d E =-.712896E-36
  in kB      95.90319    96.09387    96.08784     0.00000     0.00000    -0.26012
  external pressure =       96.03 kB  Pullay stress =        0.00 kB
